# Thermal conductivity of the lattice: CeV3SbF20, polymorph S9

The nominal charges in CeV3SbF20 are Ce +3, V +4, Sb +5 and F -1.

Thermal conductivity of the lattice of polymorph S9, from three-phonon and isotope scattering in the learned potential (phono3py, relaxation times, with the terms between branches)
| T (K) | Mean over directions (W/(m K)) | Share from coherence between branches |
| --- | --- | --- |
| 100 | 0.554 | 37% |
| 200 | 0.542 | 66% |
| 300 | 0.582 | 76% |
| 600 | 0.663 | 88% |
| 900 | 0.712 | 92% |

At 300 K, in W/(m K)
| Mean | Error bar | Along a | Along b | Along c | Mean with 30 nm grains |
| --- | --- | --- | --- | --- | --- |
| 0.58 | ±0.09 | 0.678 | 0.426 | 0.674 | 0.564 |

Sources of the error bar of S9, added in quadrature
| Source | Arithmetic | Change (W/(m K)) |
| --- | --- | --- |
| Mesh, carried on to an endless one | (0.582 − 0.545)/(∛(100/36) − 1) | 0.091 |
| Range of the constants | 0.548 − 0.545 | 0.003 |

Diffusivity κ/C and effusivity √(κC) of S9, from the mean conductivity and the harmonic heat capacity
| T (K) | κ (W/(m K)) | C (MJ/(m³ K)) | Diffusivity (mm²/s) | Effusivity (W √s/(m² K)) |
| --- | --- | --- | --- | --- |
| 100 | 0.554 | 1.19 | 0.464 | 810 |
| 300 | 0.582 | 2.33 | 0.250 | 1160 |
| 600 | 0.663 | 2.72 | 0.244 | 1340 |

The modes of S9 at 300 K, with medians weighted by the heat carried as particles
| Median frequency (THz) | Speed (km/s) | Lifetime (ps) | Mean free path (nm) |
| --- | --- | --- | --- |
| 1.0 | 1.29 | 1.4 | 1.5 |

Anharmonicity of S9
| T (K) | Width ÷ frequency, capped at 100%, mean by heat capacity | Heat capacity in overdamped modes | Anharmonic share of the rms force |
| --- | --- | --- | --- |
| 100 | 2.5% | 0.0% | 21% |
| 300 | 6.0% | 0.0% | 38% |
| 600 | 11.2% | 0.0% | 50% |

Limits and warnings
The bar is the mean's alone, and covers the mesh and the range of the third-order constants, but those constants weren't tested against DFT for S9. It doesn't cover the harmonic supercell's size, four-phonon scattering, the shift of frequencies with temperature or defects, which may matter more.
The formula for the coherence counts beating within one layer, chain or molecular unit as flow, even where no force joins that unit to the next. So it can overstate the conductivity across weak bonds, and with it the mean, which the bar doesn't cover.
The potential has no spins, so magnetic order, its heat capacity and its coupling to the lattice are left out.
In S9 50% of the rms force at 600 K isn't harmonic, so its values at that temperature and above are rough.
For F in S9 42% of the rms force isn't harmonic at 300 K, so that element's motion is rough from there.
No separate long-range electric term is added to the phonons, so the splitting of longitudinal from transverse optical modes is missing at Γ and rough near it.
The values are for a perfect crystal, and assume that the phase survives at each temperature.

Wall time and hardware
The test of anharmonicity, the third-order constants and phono3py's three runs, in the learned potential, for S9 (50 atoms in the cell): 1,718 s on one H100 and 20 CPU cores, both shared with up to five other calculations.




Further known sources of error: the mesh of k-points or wave vectors.